# Second-harmonic generation for S42: TbPrHf2F14

Its self-consistent runs, the preliminary ones and those for corrections included. Energies and band edges depend on the cutoff and k-points, and different programs and functionals share no zero. A gap that is reported also takes in k-points off these meshes
| Program | Functional | Cutoff (eV) | Cell | Å³/atom | k-points | Energy (eV) | Band edges on its mesh (eV) | Pressure (GPa) | Largest force (eV/Å) |
| --- | --- | --- | --- | --- | --- | --- | --- | --- | --- |
| Our DFT code | pbesol (4f in the core) | 500 | Pr2Tb2Hf4F28 | 12.800 | 8 | −113244.72212 | 5.2688 12.1882 |  |  |
| Our DFT code | pbe (4f in the core) | 500 | Pr2Tb2Hf4F28 | 12.800 | 12 | −114355.92519 | 5.3851 12.4054 | 6.165 | 0.2806 |
| Our DFT code | pbe (4f in the core) | 500 | Pr2Tb2Hf4F28 | 12.800 | 25 | −114355.92517 | 5.3834 12.4095 | 6.165 | 0.2806 |
| Our DFT code | pbe (4f in the core) | 500 | Pr2Tb2Hf4F28 | 12.800 | 12 | −114355.92519 | 5.3851 12.4054 |  |  |
| Our DFT code | hse06 (4f in the core) | 500 | Pr2Tb2Hf4F28 | 12.800 | 7 | −99466.50123 | 3.8147 13.0696 |  |  |
| Our DFT code | pbe (4f in the core) | 500 | Pr2Tb2Hf4F28 | 12.800 | 16 | −114355.92519 | 5.3851 12.4054 |  |  |
| Our DFT code | pbe (4f in the core) | 500 | Pr2Tb2Hf4F28 | 12.800 | 14 | −114355.92523 | 5.3851 12.4054 |  |  |
| Our DFT code | pbesol (4f in the core) | 500 | Pr2Tb2Hf4F28 | 12.800 | 12 | −113244.72307 | 5.2687 12.1882 | 0.766 | 0.1500 |
| Our DFT code | pbesol (4f in the core) | 500 | Pr2Tb2Hf4F28 | 14.054 | 12 | −113245.07882 | 3.9109 10.7459 | 0.003 | 0.0053 |
| Our DFT code | pbesol (4f in the core) | 500 | Pr2Tb2Hf4F28 | 14.054 | 9 | −113245.07880 | 3.9056 10.7459 | 0.002 | 0.0053 |
| Our DFT code | pbesol (4f in the core) | 500 | Pr2Tb2Hf4F28 | 14.054 | 25 | −113245.07882 | 3.9070 10.7459 | 0.003 | 0.0054 |
| Our DFT code | pbesol (4f in the core) | 500 | Pr2Tb2Hf4F28 | 14.054 | 9 | −113245.07880 | 3.9057 10.7459 |  |  |
| Our DFT code | pbesol (4f in the core) | 500 | Pr2Tb2Hf4F28 | 14.054 | 13 | −113245.07880 | 3.9056 10.7459 |  |  |
